# A search for the voltage window for F1-1: TbNd2Zr3

Its self-consistent runs, the preliminary ones and those for corrections included. Energies and band edges depend on the cutoff and k-points, and different programs and functionals share no zero
| Program | Functional | Cutoff (eV) | Cell | Å³/atom | k-points | Energy (eV) | Pressure (GPa) | Largest force (eV/Å) |
| --- | --- | --- | --- | --- | --- | --- | --- | --- |
| VASP | r2scan+rvv10 (spin, 4f in the core) | 500 | Tb1Nd8 | 34.967 | 8 | −264.50279 |  | 0.0492 |
| VASP | r2scan+rvv10 (spin, 4f in the core) | 600 | Tb1Nd8 | 34.560 | 8 | −264.50889 | −0.003 | 0.0055 |
| VASP | r2scan+rvv10 (4f in the core) | 500 | Tb1Nd8 | 34.560 | 15 | −264.33117 |  | 0.0587 |
| VASP | r2scan+rvv10 (spin, 4f in the core) | 500 | Tb1Nd8 | 34.560 | 15 | −264.33219 |  | 0.0523 |
| VASP | r2scan+rvv10 (spin, 4f in the core) | 600 | Tb1Nd8 | 34.560 | 26 | −264.38518 | −0.084 | 0.0529 |
| VASP | r2scan+rvv10 (spin, 4f in the core) | 500 | Tb5Nd7 | 34.460 | 9 | −359.24343 |  | 0.0479 |
| VASP | r2scan+rvv10 (4f in the core) | 600 | Tb5Nd7 | 33.333 | 11 | −359.28513 | 0.020 | 0.0046 |
| VASP | r2scan+rvv10 (spin, 4f in the core) | 500 | Tb5Nd7 | 33.333 | 25 | −359.14682 |  | 0.0396 |
| VASP | r2scan+rvv10 (4f in the core) | 500 | Tb5Nd7 | 33.333 | 25 | −359.14659 |  | 0.0388 |
| VASP | r2scan+rvv10 (4f in the core) | 600 | Tb5Nd7 | 33.333 | 40 | −359.18298 | 0.157 | 0.0332 |
| VASP | r2scan+rvv10 (spin, 4f in the core) | 500 | Tb3Nd13 | 34.198 | 5 | −472.63748 |  | 0.0414 |
| VASP | r2scan+rvv10 (spin, 4f in the core) | 600 | Tb3Nd13 | 34.151 | 8 | −472.24263 | 0.000 | 0.0009 |
| VASP | r2scan+rvv10 (spin, 4f in the core) | 600 | Tb3Nd13 | 34.150 | 8 | −472.24263 | 0.000 | 0.0010 |
| VASP | r2scan+rvv10 (spin, 4f in the core) | 500 | Tb3Nd13 | 34.151 | 16 | −472.17029 |  | 0.0140 |
| VASP | r2scan+rvv10 (4f in the core) | 500 | Tb3Nd13 | 34.151 | 16 | −472.17028 |  | 0.0143 |
| VASP | r2scan+rvv10 (4f in the core) | 600 | Tb3Nd13 | 34.151 | 26 | −472.18714 | 0.012 | 0.0127 |
| VASP | r2scan+rvv10 (spin, 4f in the core) | 500 | Tb6Nd2 | 33.653 | 9 | −244.20266 |  | 0.0278 |
| VASP | r2scan+rvv10 (spin, 4f in the core) | 600 | Tb6Nd2 | 33.197 | 9 | −244.21364 | −0.015 | 0.0052 |
| VASP | r2scan+rvv10 (4f in the core) | 500 | Tb6Nd2 | 33.197 | 20 | −244.10995 |  | 0.0525 |
| VASP | r2scan+rvv10 (spin, 4f in the core) | 500 | Tb6Nd2 | 33.197 | 20 | −244.21945 |  | 0.0211 |
| VASP | r2scan+rvv10 (spin, 4f in the core) | 500 | Tb6Nd2 | 33.197 | 20 | −244.13567 |  | 0.0550 |
| VASP | r2scan+rvv10 (spin, 4f in the core) | 500 | Tb6Nd2 | 33.197 | 20 | −244.21945 |  | 0.0213 |
| VASP | r2scan+rvv10 (spin, 4f in the core) | 500 | Tb6Nd2 | 33.197 | 20 | −244.13568 |  | 0.0550 |
| VASP | r2scan+rvv10 (spin, 4f in the core) | 500 | Tb12Nd4 | 33.197 | 12 | −488.52654 |  | 0.0329 |
| VASP | r2scan+rvv10 (spin, 4f in the core) | 600 | Tb12Nd4 | 33.343 | 6 | −488.59643 | −0.011 | 0.0176 |
| VASP | r2scan+rvv10 (spin, 4f in the core) | 600 | Tb12Nd4 | 33.343 | 24 | −488.51186 | −0.089 | 0.0255 |
| VASP | r2scan+rvv10 (spin, 4f in the core) | 500 | Tb2Nd10 | 34.778 | 6 | −353.78367 |  | 0.0848 |
| VASP | r2scan+rvv10 (spin, 4f in the core) | 600 | Tb2Nd10 | 34.273 | 10 | −353.72124 | 0.000 | 0.0048 |
| VASP | r2scan+rvv10 (spin, 4f in the core) | 600 | Tb2Nd10 | 34.449 | 10 | −353.77893 | −0.024 | 0.0106 |
| VASP | r2scan+rvv10 (4f in the core) | 500 | Tb2Nd10 | 34.449 | 18 | −353.70486 |  | 0.0504 |
| VASP | r2scan+rvv10 (spin, 4f in the core) | 500 | Tb2Nd10 | 34.449 | 18 | −353.70484 |  | 0.0504 |
| VASP | r2scan+rvv10 (spin, 4f in the core) | 500 | Tb2Nd10 | 34.449 | 18 | −353.74532 |  | 0.0330 |
| VASP | r2scan+rvv10 (spin, 4f in the core) | 500 | Tb2Nd10 | 34.449 | 18 | −353.70487 |  | 0.0502 |
| VASP | r2scan+rvv10 (spin, 4f in the core) | 500 | Tb2Nd10 | 34.449 | 18 | −353.70479 |  | 0.0517 |
| VASP | r2scan+rvv10 (spin, 4f in the core) | 500 | Tb2Nd10 | 34.449 | 18 | −353.70485 |  | 0.0503 |
| VASP | r2scan+rvv10 (spin, 4f in the core) | 500 | Tb4Nd20 | 34.449 | 15 | −707.42493 |  | 0.0538 |
| VASP | r2scan+rvv10 (spin, 4f in the core) | 500 | Tb2Nd10 | 34.449 | 24 | −353.71239 |  | 0.0535 |
| VASP | r2scan+rvv10 (spin, 4f in the core) | 500 | Tb2Nd10 | 34.449 | 24 | −353.73114 |  | 0.0372 |
| VASP | r2scan+rvv10 (spin, 4f in the core) | 500 | Tb4Nd20 | 34.449 | 12 | −707.37383 |  | 0.0550 |
| VASP | r2scan+rvv10 (spin, 4f in the core) | 500 | Tb2Nd10 | 34.449 | 20 | −353.68647 |  | 0.0549 |
| VASP | r2scan+rvv10 (spin, 4f in the core) | 500 | Tb2Nd10 | 34.449 | 20 | −353.68650 |  | 0.0550 |
| VASP | r2scan+rvv10 (spin, 4f in the core) | 600 | Tb2Nd10 | 34.449 | 30 | −353.69362 | −0.186 | 0.0550 |
| VASP | r2scan+rvv10 (spin, 4f in the core) | 600 | Tb2Nd10 | 34.449 | 30 | −353.73825 | −0.004 | 0.0226 |
| VASP | r2scan+rvv10 (spin, 4f in the core) | 500 | Tb1Nd1 | 34.390 | 15 | −60.11296 |  | 0.0000 |
| VASP | r2scan+rvv10 (spin, 4f in the core) | 600 | Tb1Nd1 | 34.273 | 30 | −60.12949 | −0.005 | 0.0000 |
| VASP | r2scan+rvv10 (4f in the core) | 500 | Tb1Nd1 | 34.273 | 64 | −60.10713 |  | 0.0000 |
| VASP | r2scan+rvv10 (spin, 4f in the core) | 500 | Tb1Nd1 | 34.273 | 64 | −60.12285 |  | 0.0000 |
| VASP | r2scan+rvv10 (spin, 4f in the core) | 500 | Tb1Nd1 | 34.273 | 64 | −60.11855 |  | 0.0000 |
| VASP | r2scan+rvv10 (spin, 4f in the core) | 500 | Tb2Nd2 | 34.273 | 80 | −120.21285 |  | 0.0001 |
| VASP | r2scan+rvv10 (spin, 4f in the core) | 500 | Tb1Nd1 | 34.273 | 64 | −60.12051 |  | 0.0000 |
| VASP | r2scan+rvv10 (spin, 4f in the core) | 500 | Tb2Nd2 | 34.273 | 58 | −120.28345 |  | 0.0010 |
| VASP | r2scan+rvv10 (spin, 4f in the core) | 500 | Tb1Nd1 | 34.273 | 80 | −60.12401 |  | 0.0000 |
| VASP | r2scan+rvv10 (spin, 4f in the core) | 600 | Tb2Nd2 | 34.273 | 119 | −120.28270 | −0.195 | 0.0032 |
| VASP | r2scan+rvv10 (spin, 4f in the core) | 500 | Nd2Tb1 | 34.304 | 12 | −89.23130 |  | 0.2008 |
| VASP | r2scan+rvv10 (spin, 4f in the core) | 600 | Nd2Tb1 | 33.743 | 14 | −89.34825 | −0.018 | 0.0327 |
| VASP | r2scan+rvv10 (4f in the core) | 500 | Nd2Tb1 | 33.743 | 30 | −89.28115 |  | 0.1389 |
| VASP | r2scan+rvv10 (spin, 4f in the core) | 500 | Nd2Tb1 | 33.743 | 30 | −89.28130 |  | 0.1381 |
| VASP | r2scan+rvv10 (spin, 4f in the core) | 500 | Nd2Tb1 | 33.743 | 30 | −89.28405 |  | 0.1096 |
| VASP | r2scan+rvv10 (spin, 4f in the core) | 500 | Nd4Tb2 | 33.743 | 36 | −178.59662 |  | 0.1218 |
| VASP | r2scan+rvv10 (spin, 4f in the core) | 500 | Nd2Tb1 | 33.743 | 38 | −89.29886 |  | 0.1145 |
| VASP | r2scan+rvv10 (spin, 4f in the core) | 500 | Nd2Tb1 | 33.743 | 38 | −89.30015 |  | 0.0922 |
| VASP | r2scan+rvv10 (spin, 4f in the core) | 500 | Nd4Tb2 | 33.743 | 25 | −178.58946 |  | 0.1802 |
| VASP | r2scan+rvv10 (spin, 4f in the core) | 500 | Nd2Tb1 | 33.743 | 35 | −89.30651 |  | 0.0416 |
| VASP | r2scan+rvv10 (spin, 4f in the core) | 600 | Nd2Tb1 | 33.743 | 108 | −89.30093 | 0.052 | 0.1225 |
| VASP | r2scan+rvv10 (spin, 4f in the core) | 600 | Nd2Tb1 | 33.743 | 108 | −89.30367 | 0.301 | 0.0301 |
| VASP | r2scan+rvv10 (spin, 4f in the core) | 500 | Tb1Nd7 | 34.782 | 3 | −235.44399 |  | 0.0000 |
| VASP | r2scan+rvv10 (spin, 4f in the core) | 600 | Tb1Nd7 | 34.454 | 4 | −235.32150 | −0.001 | 0.0000 |
| VASP | r2scan+rvv10 (spin, 4f in the core) | 600 | Tb1Nd7 | 34.454 | 4 | −235.32150 | −0.005 | 0.0000 |
| VASP | r2scan+rvv10 (spin, 4f in the core) | 500 | Tb1Nd7 | 34.454 | 10 | −235.26242 |  | 0.0000 |
| VASP | r2scan+rvv10 (4f in the core) | 500 | Tb1Nd7 | 34.454 | 10 | −235.26242 |  | 0.0000 |
| VASP | r2scan+rvv10 (4f in the core) | 600 | Tb1Nd7 | 34.454 | 16 | −235.21405 | −0.105 | 0.0000 |
| VASP | r2scan+rvv10 (spin, 4f in the core) | 500 | Tb7Nd5 | 34.089 | 9 | −362.80239 |  | 0.0474 |
| VASP | r2scan+rvv10 (4f in the core) | 600 | Tb7Nd5 | 32.731 | 11 | −362.90263 | 0.022 | 0.0030 |
| VASP | r2scan+rvv10 (spin, 4f in the core) | 500 | Tb7Nd5 | 32.731 | 25 | −362.74998 |  | 0.0379 |
| VASP | r2scan+rvv10 (4f in the core) | 500 | Tb7Nd5 | 32.731 | 25 | −362.74972 |  | 0.0389 |
| VASP | r2scan+rvv10 (4f in the core) | 600 | Tb7Nd5 | 32.731 | 40 | −362.77552 | 0.185 | 0.0336 |
| VASP | r2scan+rvv10 (spin, 4f in the core) | 500 | Tb2Nd7 | 34.666 | 6 | −266.13820 |  | 0.0591 |
| VASP | r2scan+rvv10 (spin, 4f in the core) | 600 | Tb2Nd7 | 34.193 | 8 | −266.26332 | −0.019 | 0.0044 |
| VASP | r2scan+rvv10 (spin, 4f in the core) | 500 | Tb2Nd7 | 34.193 | 16 | −266.11223 |  | 0.0231 |
| VASP | r2scan+rvv10 (4f in the core) | 500 | Tb2Nd7 | 34.193 | 16 | −266.11223 |  | 0.0232 |
| VASP | r2scan+rvv10 (4f in the core) | 600 | Tb2Nd7 | 34.193 | 32 | −266.15803 | −0.094 | 0.0368 |
| VASP | r2scan+rvv10 (spin, 4f in the core) | 500 | Tb3Nd4 | 34.207 | 9 | −209.43645 |  | 0.0496 |
| VASP | r2scan+rvv10 (4f in the core) | 600 | Tb3Nd4 | 33.450 | 14 | −209.59097 | 0.001 | 0.0031 |
| VASP | r2scan+rvv10 (spin, 4f in the core) | 500 | Tb3Nd4 | 33.450 | 27 | −209.55103 |  | 0.0735 |
| VASP | r2scan+rvv10 (4f in the core) | 500 | Tb3Nd4 | 33.450 | 27 | −209.55103 |  | 0.0739 |
| VASP | r2scan+rvv10 (4f in the core) | 600 | Tb3Nd4 | 33.450 | 47 | −209.55346 | −0.075 | 0.0552 |
| VASP | r2scan+rvv10 (spin, 4f in the core) | 500 | Tb3 | 33.575 | 10 | −92.89782 |  | 0.0055 |
| VASP | r2scan+rvv10 (spin, 4f in the core) | 600 | Tb3 | 31.987 | 14 | −92.92349 | 0.058 | 0.0089 |
| VASP | r2scan+rvv10 (4f in the core) | 500 | Tb3 | 31.987 | 42 | −92.92407 |  | 0.0731 |
| VASP | r2scan+rvv10 (spin, 4f in the core) | 500 | Tb3 | 31.987 | 42 | −92.92467 |  | 0.0617 |
| VASP | r2scan+rvv10 (spin, 4f in the core) | 500 | Tb3 | 31.987 | 42 | −92.98747 |  | 0.1335 |
| VASP | r2scan+rvv10 (spin, 4f in the core) | 500 | Tb6 | 31.987 | 64 | −185.84871 |  | 0.0622 |
| VASP | r2scan+rvv10 (spin, 4f in the core) | 500 | Tb3 | 31.987 | 48 | −92.92672 |  | 0.0526 |
| VASP | r2scan+rvv10 (spin, 4f in the core) | 600 | Tb3 | 32.357 | 14 | −92.96493 | −0.014 | 0.0030 |
| VASP | r2scan+rvv10 (spin, 4f in the core) | 600 | Tb3 | 32.357 | 130 | −92.99120 | −0.171 | 0.0030 |
| VASP | r2scan+rvv10 (spin, 4f in the core) | 500 | Li6Nd2 | 24.139 | 9 | −82.36421 |  | 0.0595 |
| VASP | r2scan+rvv10 (4f in the core) | 600 | Li6Nd2 | 24.286 | 12 | −82.55053 | −0.021 | 0.0076 |
| VASP | r2scan+rvv10 (4f in the core) | 600 | Li6Nd2 | 24.277 | 10 | −82.55213 | −0.021 | 0.0204 |
| VASP | r2scan+rvv10 (4f in the core) | 600 | Li6Nd2 | 24.277 | 40 | −82.44425 | 0.146 | 0.1406 |
| VASP | r2scan+rvv10 (spin, 4f in the core) | 500 | Tb2Nd1 | 34.115 | 10 | −91.16149 |  | 0.0046 |
| VASP | r2scan+rvv10 (spin, 4f in the core) | 600 | Tb2Nd1 | 33.024 | 14 | −91.13575 | 0.019 | 0.0012 |
| VASP | r2scan+rvv10 (4f in the core) | 500 | Tb2Nd1 | 33.024 | 42 | −91.16590 |  | 0.0692 |
| VASP | r2scan+rvv10 (spin, 4f in the core) | 500 | Tb2Nd1 | 33.024 | 42 | −91.16641 |  | 0.0494 |
| VASP | r2scan+rvv10 (spin, 4f in the core) | 500 | Tb2Nd1 | 33.024 | 42 | −91.19931 |  | 0.0978 |
| VASP | r2scan+rvv10 (spin, 4f in the core) | 500 | Tb4Nd2 | 33.024 | 64 | −182.32557 |  | 0.0634 |
| VASP | r2scan+rvv10 (spin, 4f in the core) | 500 | Tb2Nd1 | 33.024 | 48 | −91.16505 |  | 0.0419 |
| VASP | r2scan+rvv10 (spin, 4f in the core) | 600 | Tb2Nd1 | 33.024 | 130 | −91.19545 | 0.090 | 0.0882 |
| VASP | r2scan+rvv10 (spin, 4f in the core) | 500 | Tb3Nd5 | 34.416 | 8 | −238.83495 |  | 0.0362 |
| VASP | r2scan+rvv10 (4f in the core) | 600 | Tb3Nd5 | 33.428 | 12 | −238.72810 | 0.029 | 0.0012 |
| VASP | r2scan+rvv10 (spin, 4f in the core) | 500 | Tb3Nd5 | 33.428 | 27 | −238.74357 |  | 0.0198 |
| VASP | r2scan+rvv10 (4f in the core) | 500 | Tb3Nd5 | 33.428 | 27 | −238.74357 |  | 0.0197 |
| VASP | r2scan+rvv10 (4f in the core) | 600 | Tb3Nd5 | 33.428 | 42 | −238.74026 | 0.162 | 0.0064 |
| VASP | r2scan+rvv10 (spin, 4f in the core) | 500 | Tb3Nd7 | 34.630 | 6 | −296.94693 |  | 0.0379 |
| VASP | r2scan+rvv10 (spin, 4f in the core) | 600 | Tb3Nd7 | 33.898 | 9 | −297.10919 | −0.010 | 0.0081 |
| VASP | r2scan+rvv10 (4f in the core) | 500 | Tb3Nd7 | 33.898 | 25 | −297.08391 |  | 0.0439 |
| VASP | r2scan+rvv10 (spin, 4f in the core) | 500 | Tb3Nd7 | 33.898 | 25 | −297.08408 |  | 0.0437 |
| VASP | r2scan+rvv10 (spin, 4f in the core) | 500 | Tb3Nd7 | 33.898 | 25 | −297.08404 |  | 0.0436 |
| VASP | r2scan+rvv10 (spin, 4f in the core) | 600 | Tb3Nd7 | 33.898 | 50 | −297.09573 | −0.086 | 0.0476 |
| VASP | r2scan+rvv10 (spin, 4f in the core) | 600 | Tb3Nd7 | 33.898 | 50 | −297.09549 | −0.084 | 0.0470 |
| VASP | r2scan+rvv10 (spin, 4f in the core) | 500 | Tb4Nd5 | 34.019 | 8 | −269.79517 |  | 0.0359 |
| VASP | r2scan+rvv10 (4f in the core) | 600 | Tb4Nd5 | 33.337 | 8 | −269.81113 | 0.001 | 0.0061 |
| VASP | r2scan+rvv10 (spin, 4f in the core) | 500 | Tb4Nd5 | 33.337 | 15 | −269.65426 |  | 0.0452 |
| VASP | r2scan+rvv10 (4f in the core) | 500 | Tb4Nd5 | 33.337 | 15 | −269.65427 |  | 0.0453 |
| VASP | r2scan+rvv10 (4f in the core) | 600 | Tb4Nd5 | 33.337 | 26 | −269.67878 | 0.019 | 0.0416 |
| VASP | r2scan+rvv10 (spin, 4f in the core) | 500 | Tb1Nd4 | 34.670 | 5 | −147.52818 |  | 0.1782 |
| VASP | r2scan+rvv10 (spin, 4f in the core) | 600 | Tb1Nd4 | 34.239 | 8 | −147.66953 | −0.007 | 0.0081 |
| VASP | r2scan+rvv10 (spin, 4f in the core) | 600 | Tb1Nd4 | 34.549 | 8 | −147.75249 | −0.003 | 0.0048 |
| VASP | r2scan+rvv10 (4f in the core) | 500 | Tb1Nd4 | 34.549 | 21 | −147.64801 |  | 0.0338 |
| VASP | r2scan+rvv10 (spin, 4f in the core) | 500 | Tb1Nd4 | 34.549 | 21 | −147.64801 |  | 0.0328 |
| VASP | r2scan+rvv10 (spin, 4f in the core) | 500 | Tb1Nd4 | 34.549 | 21 | −147.70384 |  | 0.0222 |
| VASP | r2scan+rvv10 (spin, 4f in the core) | 500 | Tb2Nd8 | 34.549 | 31 | −295.37986 |  | 0.0496 |
| VASP | r2scan+rvv10 (spin, 4f in the core) | 500 | Tb1Nd4 | 34.549 | 28 | −147.68976 |  | 0.0495 |
| VASP | r2scan+rvv10 (spin, 4f in the core) | 500 | Tb2Nd8 | 34.549 | 14 | −295.38000 |  | 0.0498 |
| VASP | r2scan+rvv10 (spin, 4f in the core) | 600 | Tb1Nd4 | 34.549 | 33 | −147.67693 | −0.363 | 0.0485 |
| VASP | r2scan+rvv10 (spin, 4f in the core) | 600 | Tb1Nd4 | 34.549 | 33 | −147.71798 | 0.045 | 0.0100 |
| VASP | r2scan+rvv10 (spin, 4f in the core) | 500 | Nd3Tb1 | 35.229 | 10 | −118.46299 |  | 0.0285 |
| VASP | r2scan+rvv10 (spin, 4f in the core) | 600 | Nd3Tb1 | 33.890 | 14 | −118.63113 | −0.020 | 0.0019 |
| VASP | r2scan+rvv10 (spin, 4f in the core) | 600 | Nd3Tb1 | 33.889 | 14 | −118.63113 | −0.019 | 0.0018 |
| VASP | r2scan+rvv10 (spin, 4f in the core) | 500 | Nd3Tb1 | 33.890 | 24 | −118.56615 |  | 0.0084 |
| VASP | r2scan+rvv10 (4f in the core) | 500 | Nd3Tb1 | 33.890 | 24 | −118.56615 |  | 0.0086 |
| VASP | r2scan+rvv10 (4f in the core) | 600 | Nd3Tb1 | 33.890 | 81 | −118.56179 | 0.056 | 0.0001 |
| VASP | r2scan+rvv10 (spin, 4f in the core) | 500 | Tb7Nd3 | 33.469 | 6 | −303.98750 |  | 0.0613 |
| VASP | r2scan+rvv10 (spin, 4f in the core) | 600 | Tb7Nd3 | 32.596 | 9 | −304.19622 | 0.007 | 0.0044 |
| VASP | r2scan+rvv10 (spin, 4f in the core) | 600 | Tb7Nd3 | 32.700 | 9 | −304.20073 | 0.005 | 0.0031 |
| VASP | r2scan+rvv10 (4f in the core) | 500 | Tb7Nd3 | 32.700 | 25 | −304.15790 |  | 0.0395 |
| VASP | r2scan+rvv10 (spin, 4f in the core) | 500 | Tb7Nd3 | 32.700 | 25 | −304.15817 |  | 0.0388 |
| VASP | r2scan+rvv10 (spin, 4f in the core) | 500 | Tb7Nd3 | 32.700 | 25 | −304.16063 |  | 0.0267 |
| VASP | r2scan+rvv10 (spin, 4f in the core) | 600 | Tb7Nd3 | 32.700 | 50 | −304.16512 | −0.150 | 0.0266 |
| VASP | r2scan+rvv10 (spin, 4f in the core) | 500 | Tb3Nd2 | 33.660 | 13 | −151.18048 |  | 0.0413 |
| VASP | r2scan+rvv10 (4f in the core) | 600 | Tb3Nd2 | 32.956 | 15 | −151.20361 | 0.005 | 0.0027 |
| VASP | r2scan+rvv10 (spin, 4f in the core) | 500 | Tb3Nd2 | 32.956 | 46 | −151.19905 |  | 0.0238 |
| VASP | r2scan+rvv10 (4f in the core) | 500 | Tb3Nd2 | 32.956 | 46 | −151.19905 |  | 0.0244 |
| VASP | r2scan+rvv10 (4f in the core) | 600 | Tb3Nd2 | 32.956 | 82 | −151.19825 | −0.110 | 0.0176 |
| VASP | r2scan+rvv10 (spin, 4f in the core) | 500 | Tb4Nd3 | 33.764 | 11 | −211.27942 |  | 0.0587 |
| VASP | r2scan+rvv10 (spin, 4f in the core) | 600 | Tb4Nd3 | 32.923 | 12 | −211.32659 | 0.009 | 0.0081 |
| VASP | r2scan+rvv10 (spin, 4f in the core) | 600 | Tb4Nd3 | 32.925 | 12 | −211.32659 | 0.007 | 0.0081 |
| VASP | r2scan+rvv10 (spin, 4f in the core) | 500 | Tb4Nd3 | 32.923 | 35 | −211.32452 |  | 0.0427 |
| VASP | r2scan+rvv10 (4f in the core) | 500 | Tb4Nd3 | 32.923 | 35 | −211.32452 |  | 0.0427 |
| VASP | r2scan+rvv10 (4f in the core) | 600 | Tb4Nd3 | 32.923 | 58 | −211.32367 | 0.049 | 0.0313 |
| VASP | r2scan+rvv10 (spin, 4f in the core) | 500 | Tb5Nd2 | 33.348 | 11 | −213.05580 |  | 0.0547 |
| VASP | r2scan+rvv10 (4f in the core) | 600 | Tb5Nd2 | 32.667 | 13 | −213.08994 | −0.007 | 0.0055 |
| VASP | r2scan+rvv10 (spin, 4f in the core) | 500 | Tb5Nd2 | 32.667 | 35 | −213.08197 |  | 0.0245 |
| VASP | r2scan+rvv10 (4f in the core) | 500 | Tb5Nd2 | 32.667 | 35 | −213.08198 |  | 0.0244 |
| VASP | r2scan+rvv10 (4f in the core) | 600 | Tb5Nd2 | 32.667 | 58 | −213.08317 | −0.191 | 0.0248 |
| VASP | r2scan+rvv10 (spin, 4f in the core) | 500 | Tb5Nd3 | 33.698 | 6 | −242.14008 |  | 0.1866 |
| VASP | r2scan+rvv10 (spin, 4f in the core) | 600 | Tb5Nd3 | 33.041 | 10 | −242.26734 | −0.007 | 0.0098 |
| VASP | r2scan+rvv10 (4f in the core) | 500 | Tb5Nd3 | 33.041 | 20 | −242.24754 |  | 0.1650 |
| VASP | r2scan+rvv10 (spin, 4f in the core) | 500 | Tb5Nd3 | 33.041 | 20 | −242.24760 |  | 0.1658 |
| VASP | r2scan+rvv10 (spin, 4f in the core) | 500 | Tb5Nd3 | 33.041 | 20 | −242.28172 |  | 0.0527 |
| VASP | r2scan+rvv10 (spin, 4f in the core) | 500 | Tb5Nd3 | 33.041 | 20 | −242.24777 |  | 0.1663 |
| VASP | r2scan+rvv10 (spin, 4f in the core) | 500 | Tb10Nd6 | 33.041 | 18 | −484.51572 |  | 0.1776 |
| VASP | r2scan+rvv10 (spin, 4f in the core) | 500 | Tb5Nd3 | 33.041 | 21 | −242.30918 |  | 0.0586 |
| VASP | r2scan+rvv10 (spin, 4f in the core) | 500 | Tb5Nd3 | 33.041 | 20 | −242.35102 |  | 0.1898 |
| VASP | r2scan+rvv10 (spin, 4f in the core) | 500 | Tb10Nd6 | 33.041 | 23 | −484.51962 |  | 0.1343 |
| VASP | r2scan+rvv10 (spin, 4f in the core) | 500 | Tb5Nd3 | 33.041 | 25 | −242.28575 |  | 0.0383 |
| VASP | r2scan+rvv10 (spin, 4f in the core) | 600 | Tb5Nd3 | 33.041 | 36 | −242.29368 | −0.015 | 0.0419 |
